# The filling of voids for F1-1: AlCrGaAgBr8O

Its self-consistent runs, the preliminary ones and those for corrections included. Energies and band edges depend on the cutoff and k-points, and different programs and functionals share no zero
| Program | Functional | Cutoff (eV) | Cell | Å³/atom | k-points | Energy (eV) | Pressure (GPa) | Largest force (eV/Å) |
| --- | --- | --- | --- | --- | --- | --- | --- | --- |
| VASP | r2scan+rvv10 (spin) | 600 | Ag2Ga2Al2Cr2O2Br16 | 29.393 | 3 | −356.45255 | 0.014 | 0.0073 |
| VASP | r2scan+rvv10 (spin) | 500 | Ag2Ga2Al2Cr2O2Br16Li1 | 29.247 | 6 | −362.40578 |  | 0.2685 |
| VASP | r2scan+rvv10 (spin) | 600 | Ag2Ga2Al2Cr2O2Br16Li1 | 29.422 | 6 | −362.52920 | 0.007 | 0.0189 |
| VASP | r2scan+rvv10 (spin) | 600 | Ag2Ga2Al2Cr2O2Br16Li1 | 29.422 | 20 | −362.53112 | 0.032 | 0.0189 |
| VASP | r2scan+rvv10 (spin) | 500 | Ag2Ga2Al2Cr2O2Br16Li1 | 29.060 | 6 | −362.40440 |  | 0.1638 |
| VASP | r2scan+rvv10 (spin) | 600 | Ag2Ga2Al2Cr2O2Br16Li1 | 29.207 | 6 | −362.52237 | −0.003 | 0.0105 |
| VASP | r2scan+rvv10 (spin) | 600 | Ag2Ga2Al2Cr2O2Br16Li1 | 29.187 | 7 | −362.52366 | 0.006 | 0.0162 |
| VASP | r2scan+rvv10 (spin) | 500 | Ag2Ga2Al2Cr2O2Br16Li1 | 29.422 | 6 | −362.44256 |  | 0.0186 |
| VASP | r2scan+rvv10 (spin) | 600 | Ag2Ga2Al2Cr2O2Br16Li1 | 29.435 | 10 | −362.53102 | 0.002 | 0.0053 |
| VASP | r2scan+rvv10 (spin) | 600 | Ag2Ga2Al2Cr2O2Br16Li1 | 29.435 | 20 | −362.53126 | 0.023 | 0.0054 |
| VASP | r2scan+rvv10 (spin) | 500 | Ag2Ga2Al2Cr2O2Br16Li1 | 29.435 | 10 | −362.43749 |  | 0.0792 |
| VASP | r2scan+rvv10 (spin) | 500 | Ag2Ga2Al2Cr2O2Br16Li1 | 29.435 | 10 | −362.44387 |  | 0.0229 |
| VASP | r2scan+rvv10 (spin) | 600 | Ag2Ga2Al2Cr2O2Br16Li1 | 29.408 | 16 | −362.53094 | 0.001 | 0.0179 |
| VASP | r2scan+rvv10 (spin) | 600 | Ag2Ga2Al2Cr2O2Br16Li1 | 29.367 | 16 | −362.52587 | 0.001 | 0.0191 |
| VASP | r2scan+rvv10 (spin) | 500 | Al2Br6 | 28.460 | 10 | −101.70177 |  | 0.0433 |
| VASP | r2scan+rvv10 | 600 | Al2Br6 | 26.944 | 7 | −101.73501 | −0.002 | 0.0038 |
| VASP | r2scan+rvv10 | 600 | Al2Br6 | 26.944 | 33 | −101.73824 | 0.012 | 0.0031 |
| VASP | r2scan+rvv10 (spin) | 500 | Al4O6 | 8.514 | 13 | −95.09788 |  | 0.0294 |
| VASP | r2scan+rvv10 | 600 | Al4O6 | 8.441 | 10 | −95.10422 | 0.030 | 0.0027 |
| VASP | r2scan+rvv10 | 600 | Al4O6 | 8.441 | 32 | −95.10554 | 0.064 | 0.0028 |
| VASP | r2scan+rvv10 (spin) | 500 | Cr2Br6 | 28.369 | 5 | −119.93638 |  | 0.0331 |
| VASP | r2scan+rvv10 (spin) | 600 | Cr2Br6 | 26.500 | 4 | −120.01671 | −0.007 | 0.0011 |
| VASP | r2scan+rvv10 | 500 | Cr2Br6 | 26.500 | 5 | −114.64652 |  | 0.4905 |
| VASP | r2scan+rvv10 (spin) | 500 | Cr2Br6 | 26.500 | 5 | −119.98254 |  | 0.0041 |
| VASP | r2scan+rvv10 (spin) | 500 | Cr2Br6 | 26.500 | 5 | −119.95065 |  | 0.0166 |
| VASP | r2scan+rvv10 (spin) | 500 | Cr4Br12 | 26.500 | 4 | −239.95921 |  | 0.0073 |
| VASP | r2scan+rvv10 (spin) | 500 | Cr2Br6 | 26.500 | 8 | −119.98251 |  | 0.0044 |
| VASP | r2scan+rvv10 (spin) | 500 | Cr4Br12 | 26.500 | 4 | −239.89876 |  | 0.0161 |
| VASP | r2scan+rvv10 (spin) | 600 | Cr2Br6 | 26.500 | 19 | −120.01570 | 0.071 | 0.0031 |
| VASP | r2scan+rvv10 (spin) | 500 | Ga2Ag2Br8 | 34.100 | 6 | −173.09906 |  | 0.0090 |
| VASP | r2scan+rvv10 | 600 | Ga2Ag2Br8 | 32.304 | 4 | −173.15267 | −0.009 | 0.0014 |
| VASP | r2scan+rvv10 | 600 | Ga2Ag2Br8 | 32.304 | 12 | −173.19628 | −0.064 | 0.0127 |
| VASP | r2scan+rvv10 (spin) | 500 | Li4Ga4Br16 | 30.351 | 5 | −298.41277 |  | 0.0699 |
| VASP | r2scan+rvv10 | 600 | Li4Ga4Br16 | 28.007 | 4 | −298.61710 | −0.015 | 0.0202 |
| VASP | r2scan+rvv10 | 600 | Li4Ga4Br16 | 28.007 | 14 | −298.62442 | 0.009 | 0.0207 |
| VASP | r2scan+rvv10 (spin) | 500 | Ag2Br2 | 24.278 | 22 | −65.35922 |  | 0.0236 |
| VASP | r2scan+rvv10 | 600 | Ag2Br2 | 23.610 | 14 | −65.40734 | 0.035 | 0.0174 |
| VASP | r2scan+rvv10 | 600 | Ag2Br2 | 23.610 | 67 | −65.41058 | 0.064 | 0.0176 |
| VASP | r2scan+rvv10 (spin) | 500 | Cr2Br6 | 31.342 | 5 | −119.78610 |  | 0.0491 |
| VASP | r2scan+rvv10 (spin) | 600 | Cr2Br6 | 26.516 | 4 | −120.01693 | −0.064 | 0.0119 |
| VASP | r2scan+rvv10 (spin) | 600 | Cr2Br6 | 26.514 | 4 | −120.01679 | 0.004 | 0.0026 |
| VASP | r2scan+rvv10 | 500 | Cr2Br6 | 26.514 | 5 | −114.64656 |  | 0.4921 |
| VASP | r2scan+rvv10 (spin) | 500 | Cr2Br6 | 26.514 | 5 | −119.98250 |  | 0.0037 |
| VASP | r2scan+rvv10 (spin) | 500 | Cr2Br6 | 26.514 | 5 | −119.95059 |  | 0.0203 |
| VASP | r2scan+rvv10 (spin) | 500 | Cr4Br12 | 26.514 | 4 | −239.95922 |  | 0.0054 |
| VASP | r2scan+rvv10 (spin) | 500 | Cr2Br6 | 26.514 | 8 | −119.98243 |  | 0.0060 |
| VASP | r2scan+rvv10 (spin) | 500 | Cr4Br12 | 26.514 | 4 | −239.89871 |  | 0.0188 |
| VASP | r2scan+rvv10 (spin) | 600 | Cr2Br6 | 26.514 | 19 | −120.01572 | 0.070 | 0.0009 |
| VASP | r2scan+rvv10 (spin) | 500 | Cr2Br6 | 31.342 | 14 | −119.78608 |  | 0.0490 |
| VASP | r2scan+rvv10 (spin) | 500 | Cr2Br6 | 31.342 | 14 | −119.75584 |  | 0.0468 |
| VASP | r2scan+rvv10 (spin) | 500 | Cr4Br12 | 31.342 | 8 | −239.57105 |  | 0.0500 |
| VASP | r2scan+rvv10 (spin) | 500 | Li4Al4Br16 | 30.062 | 5 | −286.59195 |  | 0.0345 |
| VASP | r2scan+rvv10 | 600 | Li4Al4Br16 | 28.004 | 4 | −286.73912 | −0.002 | 0.0147 |
| VASP | r2scan+rvv10 | 600 | Li4Al4Br16 | 28.004 | 14 | −286.74334 | 0.012 | 0.0147 |
| VASP | r2scan+rvv10 (spin) | 500 | Cr1Ga2Br8 | 35.646 | 8 | −153.11468 |  | 0.0481 |
| VASP | r2scan+rvv10 (spin) | 600 | Cr1Ga2Br8 | 32.161 | 5 | −153.24547 | −0.014 | 0.0062 |
| VASP | r2scan+rvv10 (spin) | 600 | Cr1Ga2Br8 | 32.003 | 6 | −153.25832 | 0.002 | 0.0053 |
| VASP | r2scan+rvv10 (spin) | 500 | Cr2Ga4Br16 | 32.003 | 6 | −306.47019 |  | 0.0126 |
| VASP | r2scan+rvv10 (spin) | 500 | Cr1Ga2Br8 | 32.003 | 9 | −153.23313 |  | 0.0274 |
| VASP | r2scan+rvv10 (spin) | 500 | Cr1Ga2Br8 | 32.003 | 8 | −153.23220 |  | 0.0269 |
| VASP | r2scan+rvv10 (spin) | 600 | Cr1Ga2Br8 | 32.003 | 23 | −153.26020 | 0.025 | 0.0054 |
| VASP | r2scan+rvv10 (spin) | 500 | Cr1Ga2Br8 | 35.646 | 14 | −153.11556 |  | 0.0487 |
| VASP | r2scan+rvv10 (spin) | 500 | Cr2Ga4Br16 | 35.646 | 9 | −306.23538 |  | 0.0614 |
| VASP | r2scan+rvv10 (spin) | 500 | Cr1Ga2Br8 | 35.646 | 18 | −153.11535 |  | 0.0488 |
| VASP | r2scan+rvv10 (spin) | 500 | Al4Br12 | 35.867 | 6 | −202.96089 |  | 0.0739 |
| VASP | r2scan+rvv10 | 600 | Al4Br12 | 32.164 | 5 | −203.10776 | 0.010 | 0.0068 |
| VASP | r2scan+rvv10 | 600 | Al4Br12 | 32.164 | 18 | −203.11099 | 0.019 | 0.0074 |
| VASP | r2scan+rvv10 (spin) | 600 | Ag2Ga2Al2Cr2O2Br16Li1 | 29.408 | 16 | −362.53098 | 0.030 | 0.0179 |
